# A search under pressure: Na4MnSiPt2Pb4CSeF36

DFT here is VASP in r²SCAN+rVV10.

PbSeF6 at 5 GPa, as DFT relaxed it:
P21/c; a 6.851, b 12.986, c 4.500, α 90.0, β 91.9, γ 90.0
Pb 4e 0.752 0.627 0.890
Se 4e 0.238 0.864 0.919
F 4e 0.309 0.527 0.615
F 4e 0.905 0.337 0.227
F 4e 0.051 0.953 0.754
F 4e 0.411 0.588 0.154
F 4e 0.558 0.301 0.372
F 4e 0.792 0.805 0.878
Pb has 8 F at 2.33–2.79 Å; Se has 5 F at 1.73–1.93 Å.

VASP's OSZICAR for PbSeF6 at 5 GPa, and the stress from its OUTCAR, to which the script adds a correction for the finite basis (the Pulay stress):
       N       E                     dE             d eps       ncg     rms          rms(c)
DAV:   1    -0.413998994671E+03   -0.41400E+03   -0.43034E+00  9379   0.175E+01    0.156E+00
DAV:   2    -0.413990206612E+03    0.87881E-02   -0.48263E-01 12856   0.435E+00    0.841E-01
DAV:   3    -0.413988287138E+03    0.19195E-02   -0.55126E-02 12958   0.125E+00    0.450E-01
DAV:   4    -0.413988020654E+03    0.26648E-03   -0.68148E-03 12888   0.685E-01    0.192E-01
DAV:   5    -0.413988255513E+03   -0.23486E-03   -0.10782E-03 11576   0.197E-01    0.347E-02
DAV:   6    -0.413988299123E+03   -0.43609E-04   -0.14811E-04 11016   0.764E-02    0.151E-02
DAV:   7    -0.413988308474E+03   -0.93510E-05   -0.89729E-06  4904   0.365E-02
   1 F= -.41398831E+03 E0= -.41398831E+03  d E =-.139604-137
  in kB      46.90070    46.66992    46.50115     0.00000     0.00000     0.07129
  external pressure =       46.69 kB  Pullay stress =        0.00 kB

SeF6 at 5 GPa, as DFT relaxed it:
Pnma; a 8.562, b 7.778, c 4.508, α 90.0, β 90.0, γ 90.0
Se 4c 0.625 0.750 0.903
F 8d 0.263 0.096 0.935
F 4c 0.004 0.750 0.299
F 4c 0.245 0.750 0.896
F 8d 0.015 0.595 0.760
Se has 6 F at 1.70 Å.

VASP's OSZICAR for SeF6 at 5 GPa, and the stress from its OUTCAR, to which the script adds a correction for the finite basis (the Pulay stress):
       N       E                     dE             d eps       ncg     rms          rms(c)
DAV:   1    -0.173786032362E+03   -0.17379E+03   -0.34791E+00  3922   0.179E+01    0.159E+00
DAV:   2    -0.173722596530E+03    0.63436E-01   -0.31697E-01  4528   0.336E+00    0.778E-01
DAV:   3    -0.173726745122E+03   -0.41486E-02   -0.44215E-02  4344   0.789E-01    0.413E-01
DAV:   4    -0.173728822185E+03   -0.20771E-02   -0.63007E-03  4816   0.629E-01    0.971E-02
DAV:   5    -0.173728803127E+03    0.19058E-04   -0.53487E-04  4800   0.157E-01    0.321E-02
DAV:   6    -0.173728846203E+03   -0.43076E-04   -0.10955E-04  3904   0.540E-02    0.119E-02
DAV:   7    -0.173728855126E+03   -0.89225E-05   -0.89757E-06  2416   0.178E-02    0.455E-03
DAV:   8    -0.173728852561E+03    0.25644E-05   -0.14123E-06  2208   0.126E-02
   1 F= -.17372885E+03 E0= -.17372885E+03  d E =-.176632E-24
  in kB      44.74001    44.82021    44.88959     0.00000    -0.00000     0.00000
  external pressure =       44.82 kB  Pullay stress =        0.00 kB

PbF2 at 5 GPa, as DFT relaxed it:
Pnma; a 6.155, b 3.797, c 7.501, α 90.0, β 90.0, γ 90.0
Pb 4c 0.754 0.250 0.385
F 4c 0.960 0.250 0.671
F 4c 0.142 0.750 0.939
Pb has 9 F at 2.41–2.81 Å.

VASP's OSZICAR for PbF2 at 5 GPa, and the stress from its OUTCAR, to which the script adds a correction for the finite basis (the Pulay stress):
       N       E                     dE             d eps       ncg     rms          rms(c)
DAV:   1    -0.275633253193E+03   -0.27563E+03   -0.24536E+00  5108   0.211E+01    0.114E+00
DAV:   2    -0.275633494787E+03   -0.24159E-03   -0.16331E-01  6720   0.490E+00    0.453E-01
DAV:   3    -0.275632422863E+03    0.10719E-02   -0.78042E-03  5762   0.104E+00    0.205E-01
DAV:   4    -0.275632578318E+03   -0.15546E-03   -0.14800E-03  5888   0.475E-01    0.585E-02
DAV:   5    -0.275632603934E+03   -0.25616E-04   -0.18377E-04  5728   0.196E-01    0.158E-02
DAV:   6    -0.275632608554E+03   -0.46201E-05   -0.15543E-05  3736   0.566E-02    0.840E-03
DAV:   7    -0.275632612658E+03   -0.41034E-05   -0.85203E-06  2568   0.339E-02    0.351E-03
DAV:   8    -0.275632613117E+03   -0.45993E-06   -0.26605E-06  2304   0.270E-02
   1 F= -.27563261E+03 E0= -.27563261E+03  d E =-.501449E-23
  in kB      45.78394    45.64846    45.83507     0.00000     0.00000     0.00000
  external pressure =       45.76 kB  Pullay stress =        0.00 kB

PtPbF6 at 5 GPa, as DFT relaxed it:
R-3; a 6.948, b 6.948, c 6.904, α 90.0, β 90.0, γ 120.0
Pt 3a 0.000 0.000 0.000
Pb 3b 0.000 0.000 0.500
F 18f 0.149 0.430 0.488
Pt has 6 F at 1.94 Å; Pb has 12 F at 2.63–2.68 Å.

VASP's OSZICAR for PtPbF6 at 5 GPa, and the stress from its OUTCAR, to which the script adds a correction for the finite basis (the Pulay stress):
       N       E                     dE             d eps       ncg     rms          rms(c)
DAV:   1    -0.139578672869E+03   -0.13958E+03   -0.17711E+00  3400   0.184E+01    0.301E+00
DAV:   2    -0.139583736583E+03   -0.50637E-02   -0.86659E-02  4128   0.296E+00    0.106E+00
DAV:   3    -0.139584035184E+03   -0.29860E-03   -0.33315E-03  3744   0.608E-01    0.466E-01
DAV:   4    -0.139584354899E+03   -0.31972E-03   -0.10091E-03  4104   0.362E-01    0.150E-01
DAV:   5    -0.139584408550E+03   -0.53651E-04   -0.10209E-04  3888   0.933E-02    0.174E-01
DAV:   6    -0.139584412743E+03   -0.41930E-05   -0.20402E-05  3632   0.453E-02    0.793E-02
DAV:   7    -0.139584413141E+03   -0.39760E-06   -0.23186E-06  1840   0.238E-02
   1 F= -.13958441E+03 E0= -.13958441E+03  d E =-.140035E-66
  in kB      43.95886    43.95886    43.86795    -0.00294    -0.00000     0.00000
  external pressure =       43.93 kB  Pullay stress =        0.00 kB

CF4 at 5 GPa, as DFT relaxed it:
C2/c; a 7.775, b 3.792, c 7.411, α 90.0, β 118.3, γ 90.0
C 4e 0.000 0.710 0.750
F 8f 0.610 0.411 0.701
F 8f 0.113 0.492 0.408
C has 4 F at 1.32 Å.

VASP's OSZICAR for CF4 at 5 GPa, and the stress from its OUTCAR, to which the script adds a correction for the finite basis (the Pulay stress):
       N       E                     dE             d eps       ncg     rms          rms(c)
DAV:   1    -0.622028852331E+02   -0.62203E+02   -0.10175E+00 10112   0.155E+01    0.145E+00
DAV:   2    -0.621603703491E+02    0.42515E-01   -0.14559E-01 11712   0.557E+00    0.484E-01
DAV:   3    -0.621609620939E+02   -0.59174E-03   -0.15160E-02 13440   0.104E+00    0.247E-01
DAV:   4    -0.621613215142E+02   -0.35942E-03   -0.16885E-03 13096   0.600E-01    0.550E-02
DAV:   5    -0.621612683147E+02    0.53200E-04   -0.20753E-04 12976   0.216E-01    0.251E-02
DAV:   6    -0.621612817388E+02   -0.13424E-04   -0.25852E-05 10408   0.435E-02    0.601E-03
DAV:   7    -0.621612820609E+02   -0.32216E-06   -0.12741E-06  6200   0.178E-02
   1 F= -.62161282E+02 E0= -.62161282E+02  d E =-.135148E-28
  in kB      43.28096    43.23394    43.22528    -0.00000    -0.00000     0.03406
  external pressure =       43.25 kB  Pullay stress =        0.00 kB

NaMnF4 at 5 GPa, as DFT relaxed it:
P21/c; a 5.097, b 5.105, c 5.039, α 90.0, β 94.4, γ 90.0
Na 2d 0.500 0.000 0.500
Mn 2a 0.000 0.500 0.500
F 4e 0.687 0.139 0.884
F 4e 0.856 0.657 0.793
Na has 6 F at 2.17–2.30 Å; Mn has 6 F at 1.80–2.14 Å.

VASP's OSZICAR for NaMnF4 at 5 GPa, and the stress from its OUTCAR, to which the script adds a correction for the finite basis (the Pulay stress):
       N       E                     dE             d eps       ncg     rms          rms(c)
DAV:   1     0.245482925568E+04    0.24548E+04   -0.51955E+04 13320   0.250E+03
DAV:   2     0.355016180834E+03   -0.20998E+04   -0.19700E+04 14568   0.116E+03
DAV:   3    -0.104812154731E+03   -0.45983E+03   -0.42752E+03 20080   0.570E+02
DAV:   4    -0.145285697289E+03   -0.40474E+02   -0.39436E+02 21144   0.196E+02
DAV:   5    -0.146564560336E+03   -0.12789E+01   -0.12496E+01 19720   0.295E+01
DAV:   6    -0.146642413967E+03   -0.77854E-01   -0.76937E-01 20984   0.805E+00    0.262E+01
DAV:   7    -0.997105134056E+02    0.46932E+02   -0.39541E+01 18424   0.101E+02    0.139E+01
DAV:   8    -0.968011881476E+02    0.29093E+01   -0.12728E+01 19752   0.614E+01    0.634E+00
DAV:   9    -0.968756541245E+02   -0.74466E-01   -0.96632E-01 19800   0.101E+01    0.450E+00
DAV:  10    -0.968298767878E+02    0.45777E-01   -0.84718E-01 15224   0.133E+01    0.176E+00
DAV:  11    -0.968678699345E+02   -0.37993E-01   -0.10865E-01 20024   0.521E+00    0.842E-01
DAV:  12    -0.968687016912E+02   -0.83176E-03   -0.12013E-02 20856   0.264E+00    0.399E-01
DAV:  13    -0.968706608302E+02   -0.19591E-02   -0.50587E-03 19464   0.130E+00    0.163E-01
DAV:  14    -0.968711670501E+02   -0.50622E-03   -0.25066E-03 20376   0.870E-01    0.151E-01
DAV:  15    -0.968709444125E+02    0.22264E-03   -0.70485E-04 19648   0.328E-01    0.565E-02
DAV:  16    -0.968709293373E+02    0.15075E-04   -0.24707E-04 19712   0.147E-01    0.148E-02
DAV:  17    -0.968709325092E+02   -0.31719E-05   -0.87039E-06  9352   0.482E-02
   1 F= -.96870933E+02 E0= -.96870933E+02  d E =-.470303E-14  mag=     8.0000
  in kB      40.33012    41.26831    40.35668     0.00000     0.00000     0.16190
  external pressure =       40.65 kB  Pullay stress =        0.00 kB

Na2PtF6 at 5 GPa, as DFT relaxed it:
P-3; a 5.415, b 5.415, c 3.796, α 90.0, β 90.0, γ 120.0
Na 2d 0.667 0.333 0.719
Pt 1a 0.000 0.000 0.000
F 6g 0.739 0.648 0.241
Na has 9 F at 2.25–2.51 Å; Pt has 6 F at 1.94 Å.

VASP's OSZICAR for Na2PtF6 at 5 GPa, and the stress from its OUTCAR, to which the script adds a correction for the finite basis (the Pulay stress):
       N       E                     dE             d eps       ncg     rms          rms(c)
DAV:   1    -0.950435056599E+02   -0.95044E+02   -0.17528E+00  3440   0.178E+01    0.316E+00
DAV:   2    -0.950360973206E+02    0.74083E-02   -0.80738E-02  3968   0.292E+00    0.912E-01
DAV:   3    -0.950361393180E+02   -0.41997E-04   -0.13275E-02  4604   0.125E+00    0.636E-01
DAV:   4    -0.950358293546E+02    0.30996E-03   -0.14638E-03  4104   0.335E-01    0.223E-01
DAV:   5    -0.950357182504E+02    0.11110E-03   -0.33359E-04  3916   0.165E-01    0.723E-02
DAV:   6    -0.950357096507E+02    0.85997E-05   -0.19195E-05  3860   0.505E-02    0.692E-02
DAV:   7    -0.950356920197E+02    0.17631E-04   -0.88228E-06  3148   0.318E-02    0.198E-02
DAV:   8    -0.950356959147E+02   -0.38950E-05   -0.17002E-06  1928   0.142E-02    0.577E-03
DAV:   9    -0.950356957501E+02    0.16458E-06   -0.55932E-07  1852   0.854E-03
   1 F= -.95035696E+02 E0= -.95035696E+02  d E =-.738169E-35
  in kB      43.47118    43.47118    42.93507    -0.00011     0.00000     0.00000
  external pressure =       43.29 kB  Pullay stress =        0.00 kB

